# Excerpts of the magnetic runs: CeV3SbF20 (part 3 of 3)

These runs are our DFT code's, and start from VASP's structure. Unless another functional is named they are based on r²SCAN, with a Hubbard U where the polymorph has one.

The nominal charges in CeV3SbF20 are Ce +3, V +4, Sb +5 and F -1.

Our DFT code, HSE06, polymorph S37, the lowest order, run in supercell 100/010/001
Crystal: 50 atoms, lattice volume = 726.889 Å³
Magnetization: 0.0000 μB (206.0000 up, 206.0000 down)
Absolute magnetization: 8.9282 μB (∫|ρ↑−ρ↓|, with the PAW one-centre terms)
E sigma→0 (E₀):  -75965.634414 eV

Our DFT code, HSE06, polymorph S37, a rival (uduududd in 100/010/001), run in supercell 100/010/001
Crystal: 50 atoms, lattice volume = 726.889 Å³
Magnetization: 0.0000 μB (206.0000 up, 206.0000 down)
Absolute magnetization: 8.9128 μB (∫|ρ↑−ρ↓|, with the PAW one-centre terms)
E sigma→0 (E₀):  -75965.635013 eV

That rival above the lowest order, polymorph S37. It is the closest among the orders that fit one supercell with the lowest, kept their moments before the hybrid and differ from it in the fitted pairs' alignments. The hybrid's difference is rounded to a hundredth of a meV
functional  meV a primitive cell
r²SCAN+U    0.069
HSE06       -0.600

No Monte Carlo for polymorph S37, as the fit doesn't determine the couplings: it misses an order that is left out by over two fifths of the rms energy
range of the orders' energies, a spin, over k_B (K): 12.5

The lowest order after its own relaxation in r²SCAN+U+D4, polymorph S37
state         atoms  volume (Å³ an atom)  space group  E (eV)        gap (eV)  moments (μB)
lowest order  50     14.518               Cc           -76089.87814  2.083     V +0.77,-0.79,-0.78,-0.77,+0.79,+0.78 Ce -0.94,+0.94



Our DFT code, the run with spin–orbit coupling, polymorph S37. Fully relativistic potentials give this energy a zero of its own.
  R²SCAN+U gives a shell that isn't half full too little orbital moment, in an f shell by several times, so its orbital and total
  moments here are unreliable
Magnetization: |M| = 0.0004 μB,  M = (-0.0000, +0.0000, +0.0004) μB
E sigma→0 (E₀):  -76029.781156 eV
--- Hubbard shell moments (per corrected site; Tr N in electrons; μ in μ_B) ---
  shell 0 (V): Tr N=2.7562  μ_S=(+1.0338, +0.0002, +0.0002)  μ_L=(-0.0222, -0.0012, +0.0001)  μ=(+1.0116, -0.0010, +0.0003)
  shell 1 (V): Tr N=2.7836  μ_S=(-1.0626, +0.0001, +0.0002)  μ_L=(+0.0162, +0.0007, +0.0001)  μ=(-1.0464, +0.0008, +0.0003)
  shell 2 (V): Tr N=2.7835  μ_S=(-1.0371, -0.0001, +0.0000)  μ_L=(+0.0211, +0.0083, -0.0090)  μ=(-1.0161, +0.0082, -0.0089)
  shell 3 (V): Tr N=2.7563  μ_S=(-1.0338, +0.0002, +0.0002)  μ_L=(+0.0221, -0.0012, +0.0001)  μ=(-1.0117, -0.0010, +0.0003)
  shell 4 (V): Tr N=2.7836  μ_S=(+1.0627, +0.0001, +0.0002)  μ_L=(-0.0162, +0.0007, +0.0001)  μ=(+1.0465, +0.0008, +0.0003)
  (the other shells' lines are left out)

Our DFT code, high-frequency dielectric response in HSE06, polymorph S37
The run left the spins that it started with, so it sets no share of exact exchange, and the final method is HSE06+D4.

On the structure relaxed in HSE06+D4, polymorph S37 (50 atoms, Cc, 15.034 Å³ an atom). The gaps are between the points of a coarse k-mesh, and so are upper limits
method and order          E (eV)        gap (eV)  net moment (μB)  moments (μB)
HSE06+D4, lowest order    -75970.23143  2.088     0.0              V +0.73,-0.74,-0.73,-0.73,+0.74,+0.73 Ce -0.94,+0.94
HSE06+D4, parallel spins  -75970.20863  2.077     8.0              V +0.73,+0.75,+0.73,+0.73,+0.75,+0.73 Ce +0.94,+0.94

The lowest order's own cell after that relaxation, and its moments over 0.3 μB, polymorph S37
a =   5.5219  -0.0026  -0.0009  (Å; length 5.522)
b =  -2.7577  10.0003  -0.2206  (Å; length 10.376)
c =  -2.7582  -1.7405  13.6530  (Å; length 14.037)
element  fractional position   moment (μB)
V        0.4465 0.0762 0.8072  +0.72
V        0.7752 0.8900 0.6559  -0.74
V        0.3983 0.3047 0.4716  -0.73
V        0.4335 0.5762 0.3073  -0.72
V        0.7672 0.3900 0.1559  +0.74
V        0.3744 0.8047 0.9716  +0.73
Ce       0.0616 0.6041 0.5314  -0.94
Ce       0.0703 0.1041 0.0314  +0.94

Starting structure, polymorph S6, from a relaxation in r²SCAN+rVV10 that didn't meet its tolerances
atoms  volume (Å³ an atom)
50     13.587

Our DFT code, linear response in r²SCAN+U, polymorph S6, in a first state, with U in = Ce 4.0 eV, V 4.0 eV, cell repeated 1×1×1
Crystal: 50 atoms, lattice volume = 679.325 Å³
V (atom 40 and its equivalents): n₀ = 2.8025, χ₀ = -0.3102 eV⁻¹, χ = -0.1186 eV⁻¹, U = 5.210 eV
V (atom 41 and its equivalents): n₀ = 2.8367, χ₀ = -0.3074 eV⁻¹, χ = -0.1175 eV⁻¹, U = 5.256 eV
V (atom 42 and its equivalents): n₀ = 2.8380, χ₀ = -0.3071 eV⁻¹, χ = -0.1177 eV⁻¹, U = 5.238 eV
V (atom 43 and its equivalents): n₀ = 2.8025, χ₀ = -0.3102 eV⁻¹, χ = -0.1186 eV⁻¹, U = 5.209 eV
V (atom 44 and its equivalents): n₀ = 2.8367, χ₀ = -0.3074 eV⁻¹, χ = -0.1175 eV⁻¹, U = 5.256 eV
V (atom 45 and its equivalents): n₀ = 2.8380, χ₀ = -0.3071 eV⁻¹, χ = -0.1177 eV⁻¹, U = 5.238 eV
Ce (atom 48 and its equivalents): n₀ = 1.1304, χ₀ = -0.0275 eV⁻¹, χ = -0.0248 eV⁻¹, U = 3.973 eV
Ce (atom 49 and its equivalents): n₀ = 1.1304, χ₀ = -0.0275 eV⁻¹, χ = -0.0248 eV⁻¹, U = 3.973 eV

Our DFT code, linear response in r²SCAN+U, polymorph S6, in the lowest state of the search below, with U in = Ce 3.97 eV, V 5.23 eV, cell repeated 1×1×1
Crystal: 50 atoms, lattice volume = 679.325 Å³
V (atom 40 and its equivalents): n₀ = 2.7584, χ₀ = -0.2997 eV⁻¹, χ = -0.1170 eV⁻¹, U = 5.213 eV
V (atom 41 and its equivalents): n₀ = 2.7939, χ₀ = -0.2981 eV⁻¹, χ = -0.1161 eV⁻¹, U = 5.257 eV
V (atom 42 and its equivalents): n₀ = 2.7953, χ₀ = -0.2974 eV⁻¹, χ = -0.1162 eV⁻¹, U = 5.241 eV
V (atom 43 and its equivalents): n₀ = 2.7584, χ₀ = -0.2997 eV⁻¹, χ = -0.1170 eV⁻¹, U = 5.213 eV
V (atom 44 and its equivalents): n₀ = 2.7939, χ₀ = -0.2981 eV⁻¹, χ = -0.1161 eV⁻¹, U = 5.257 eV
V (atom 45 and its equivalents): n₀ = 2.7953, χ₀ = -0.2974 eV⁻¹, χ = -0.1162 eV⁻¹, U = 5.240 eV
Ce (atom 48 and its equivalents): n₀ = 1.1307, χ₀ = -0.0273 eV⁻¹, χ = -0.0246 eV⁻¹, U = 3.939 eV
Ce (atom 49 and its equivalents): n₀ = 1.1307, χ₀ = -0.0273 eV⁻¹, χ = -0.0246 eV⁻¹, U = 3.939 eV

U by element, polymorph S6. The U used comes from the state before the last search, as the mean over that element's sites, and the last column is how far it moves when recalculated in that search's lowest state
element  U used (eV)  from             change (eV)
Ce       3.97         linear response  -0.03
V        5.23         linear response  0.01

Occupation-matrix control in r²SCAN+U, polymorph S6, V with 1 electrons: 5 of 5 starts converged (the shell has 5 high-spin fillings), and the lowest 5 are listed
start            above lowest (eV an ion)  gap (eV)  moments (μB)
↑ xz, ↓ none     0.0000                    1.55      V |m| 0.77 to 0.79 Ce +0.93,+0.93
↑ yz, ↓ none     0.0000                    1.55      V |m| 0.77 to 0.79 Ce +0.93,+0.93
↑ x2-y2, ↓ none  0.0000                    1.55      V |m| 0.77 to 0.79 Ce +0.93,+0.93
↑ z2, ↓ none     0.0000                    1.55      V |m| 0.77 to 0.79 Ce +0.93,+0.93
↑ xy, ↓ none     0.2150                    1.61      V |m| 0.75 to 0.79 Ce +0.93,+0.93

Occupation-matrix control in r²SCAN+U, polymorph S6, Ce with 1 electrons: 11 of 11 starts converged (its two orbital bases give 11 distinct high-spin fillings), and the lowest 10 are listed.
  
start                above lowest (eV an ion)  gap (eV)  moments (μB)
↑ xz2, ↓ none        0.0000                    1.55      V |m| 0.77 to 0.79 Ce +0.93,+0.93
↑ x(y2-z2), ↓ none   0.0000                    1.55      V |m| 0.77 to 0.79 Ce +0.93,+0.93
↑ yz2, ↓ none        0.0000                    1.55      V |m| 0.77 to 0.79 Ce +0.93,+0.93
↑ y(3x2-y2), ↓ none  0.0000                    1.55      V |m| 0.77 to 0.79 Ce +0.93,+0.93
↑ x3, ↓ none         0.0000                    1.55      V |m| 0.77 to 0.79 Ce +0.93,+0.93
↑ y(z2-x2), ↓ none   0.0359                    1.51      V |m| 0.77 to 0.79 Ce +0.93,+0.93
↑ z(x2-y2), ↓ none   0.0492                    1.48      V |m| 0.77 to 0.79 Ce +0.93,+0.93
↑ z3, ↓ none         0.1817                    1.19      V |m| 0.77 to 0.79 Ce +0.93,+0.93
↑ y3, ↓ none         0.1872                    1.18      V |m| 0.77 to 0.79 Ce +0.93,+0.93
↑ xyz, ↓ none        0.1931                    1.24      V |m| 0.77 to 0.79 Ce +0.94,+0.94

U-ramping in r²SCAN+U, polymorph S6
share of U  E (eV)        gap (eV)
0           -76111.7052   0.091
0.1         -76109.16813  0.118
0.2         -76106.66772  0.146
0.4         -76101.77211  0.24
0.6         -76097.00684  0.555
0.8         -76092.34304  1.041
1           -76087.76973  1.554

The routes to the ground state at that U, polymorph S6. Each is named for its start, which the run is free to leave. The fillings tried have the nominal charge's count of electrons, or one within an electron of it. Where none of them beat the state that the search began with, an element's lowest filling is that state's
route                          E (eV)        gap (eV)  moments (μB)
lowest of all                  -76087.77094  1.555     V +0.77,+0.79,+0.77,+0.77,+0.79,+0.77 Ce +0.93,+0.93
each element's lowest filling  -76087.77086  1.555     V +0.77,+0.79,+0.77,+0.77,+0.79,+0.77 Ce +0.93,+0.93
Our code's search              -76087.77061  1.557     V +0.77,+0.79,+0.77,+0.77,+0.79,+0.77 Ce +0.93,+0.93
U-ramping                      -76087.76973  1.554     V +0.77,+0.79,+0.77,+0.77,+0.79,+0.77 Ce +0.93,+0.93

Unlike fillings after relaxation of the cell and atoms in r²SCAN+U+D4, polymorph S6. The spin orders are calculated on filling 2
state      atoms  volume (Å³ an atom)  space group  E (eV)        gap (eV)  moments (μB)
filling 1  50     14.188               Pc           -76090.23799  2.112     V +0.77,+0.79,+0.78,+0.77,+0.79,+0.78 Ce +0.94,+0.94
filling 2  50     14.189               Pc           -76090.23814  2.112     V +0.77,+0.79,+0.78,+0.77,+0.79,+0.78 Ce +0.94,+0.94
filling 3  50     14.189               Pc           -76090.23814  2.112     V +0.77,+0.79,+0.78,+0.77,+0.79,+0.78 Ce +0.94,+0.94

The primitive cell to which the supercells and wavevectors below refer, and its spins, polymorph S6
a =   0.0015  -5.3806   0.0011  (Å; length 5.381)
b =  -8.6623   0.0024  -0.0597  (Å; length 8.662)
c =  -4.3277   0.0043 -15.2513  (Å; length 15.853)
element  fractional position   moment (μB)
V        0.7681 0.3265 0.9470  +0.77
V        0.2639 0.4656 0.7795  +0.79
V        0.7495 0.9367 0.8891  +0.78
V        0.2316 0.8264 0.4470  +0.77
V        0.7357 0.9658 0.2794  +0.79
V        0.2489 0.4366 0.3890  +0.78
Ce       0.7484 0.4769 0.5782  +0.94
Ce       0.2509 0.9770 0.0782  +0.94


The order that is called the lowest from here on, polymorph S6
udududdu in 100/010/001


Our DFT code, HSE06, polymorph S6, the lowest order, run in supercell 101/011/002
Crystal: 100 atoms, lattice volume = 1418.878 Å³
Magnetization: 0.0000 μB (412.0000 up, 412.0000 down)
Absolute magnetization: 17.8247 μB (∫|ρ↑−ρ↓|, with the PAW one-centre terms)
E sigma→0 (E₀):  -151931.425075 eV

Our DFT code, HSE06, polymorph S6, a rival (duududduuddududd in 101/011/002), run in supercell 101/011/002
Crystal: 100 atoms, lattice volume = 1418.878 Å³
Magnetization: -2.0000 μB (411.0000 up, 413.0000 down)
Absolute magnetization: 17.8704 μB (∫|ρ↑−ρ↓|, with the PAW one-centre terms)
E sigma→0 (E₀):  -151931.420549 eV

That rival above the lowest order, polymorph S6. It is the closest among the orders that fit one supercell with the lowest, kept their moments before the hybrid and differ from it in the fitted pairs' alignments. The hybrid's difference is rounded to a hundredth of a meV
functional  meV a primitive cell
r²SCAN+U    0.561
HSE06       2.260

No Monte Carlo for polymorph S6, as the fit doesn't determine the couplings: it misses an order that is left out by over two fifths of the rms energy
range of the orders' energies, a spin, over k_B (K): 10.9

The lowest order after its own relaxation in r²SCAN+U+D4, polymorph S6
state         atoms  volume (Å³ an atom)  space group  E (eV)        gap (eV)  moments (μB)
lowest order  50     14.178               Pc           -76090.24256  2.119     V +0.77,-0.79,+0.78,-0.77,+0.79,-0.78 Ce -0.94,+0.94



Our DFT code, the run with spin–orbit coupling, polymorph S6. Fully relativistic potentials give this energy a zero of its own.
  R²SCAN+U gives a shell that isn't half full too little orbital moment, in an f shell by several times, so its orbital and total
  moments here are unreliable
Magnetization: |M| = 0.0010 μB,  M = (+0.0000, +0.0010, -0.0001) μB
E sigma→0 (E₀):  -76030.100147 eV
--- Hubbard shell moments (per corrected site; Tr N in electrons; μ in μ_B) ---
  shell 0 (V): Tr N=2.7566  μ_S=(+1.0339, +0.0001, -0.0001)  μ_L=(-0.0217, -0.0033, +0.0018)  μ=(+1.0121, -0.0032, +0.0017)
  shell 1 (V): Tr N=2.7838  μ_S=(-1.0616, +0.0001, +0.0000)  μ_L=(+0.0238, +0.0006, +0.0004)  μ=(-1.0378, +0.0006, +0.0004)
  shell 2 (V): Tr N=2.7858  μ_S=(+1.0322, +0.0001, -0.0000)  μ_L=(-0.0159, -0.0120, +0.0051)  μ=(+1.0163, -0.0119, +0.0050)
  shell 3 (V): Tr N=2.7567  μ_S=(-1.0340, +0.0001, +0.0001)  μ_L=(+0.0217, -0.0033, -0.0018)  μ=(-1.0123, -0.0032, -0.0017)
  shell 4 (V): Tr N=2.7838  μ_S=(+1.0616, +0.0001, -0.0000)  μ_L=(-0.0238, +0.0006, -0.0004)  μ=(+1.0378, +0.0007, -0.0004)
  (the other shells' lines are left out)

Our DFT code, high-frequency dielectric tensor by linear response in HSE06, polymorph S6, and the hybrid's share of exact exchange
  2.325    0.000   -0.008
  0.000    2.285   -0.000
 -0.008   -0.000    2.315
3 / trace = 3 / 6.925 = 0.433

On the structure relaxed in r2SCAN+EpsX+D4, polymorph S6 (50 atoms, Pc, 13.895 Å³ an atom). The gaps are between the points of a coarse k-mesh, and so are upper limits
method and order                E (eV)        gap (eV)  net moment (μB)  moments (μB)
r2SCAN+EpsX+D4, lowest order    -76067.79685  6.065     0.0              V +0.74,-0.76,+0.74,-0.74,+0.76,-0.74 Ce -0.95,+0.95
r2SCAN+EpsX+D4, parallel spins  -76067.78485  6.056     8.0              V +0.74,+0.76,+0.74,+0.74,+0.76,+0.74 Ce +0.95,+0.95
HSE06+D4, lowest order          -75970.10806  2.267     0.0              V +0.71,-0.73,+0.71,-0.71,+0.73,-0.71 Ce -0.94,+0.94

The lowest order's own cell after that relaxation, and its moments over 0.3 μB, polymorph S6
a =   0.0001  -5.3435   0.0001  (Å; length 5.344)
b =  -8.6470   0.0001  -0.0888  (Å; length 8.647)
c =  -4.3726   0.0003 -15.0810  (Å; length 15.702)
element  fractional position   moment (μB)
V        0.7666 0.3244 0.9466  +0.74
V        0.2639 0.4637 0.7790  -0.76
V        0.7509 0.9390 0.8892  +0.74
V        0.2326 0.8244 0.4466  -0.74
V        0.7354 0.9637 0.2790  +0.76
V        0.2483 0.4390 0.3892  -0.74
Ce       0.7486 0.4756 0.5779  -0.95
Ce       0.2507 0.9756 0.0779  +0.95

Starting structure, polymorph S8, from a relaxation in r²SCAN+rVV10 that didn't meet its tolerances
atoms  volume (Å³ an atom)
50     14.368

Our DFT code, linear response in r²SCAN+U, polymorph S8, in a first state, with U in = Ce 4.0 eV, V 4.0 eV, cell repeated 1×1×1
Crystal: 50 atoms, lattice volume = 718.406 Å³
V (atom 40 and its equivalents): n₀ = 2.7928, χ₀ = -0.3125 eV⁻¹, χ = -0.1191 eV⁻¹, U = 5.200 eV
V (atom 41 and its equivalents): n₀ = 2.8315, χ₀ = -0.3066 eV⁻¹, χ = -0.1176 eV⁻¹, U = 5.240 eV
V (atom 42 and its equivalents): n₀ = 2.8396, χ₀ = -0.3062 eV⁻¹, χ = -0.1176 eV⁻¹, U = 5.238 eV
V (atom 43 and its equivalents): n₀ = 2.8009, χ₀ = -0.3088 eV⁻¹, χ = -0.1190 eV⁻¹, U = 5.166 eV
V (atom 44 and its equivalents): n₀ = 2.8373, χ₀ = -0.3080 eV⁻¹, χ = -0.1175 eV⁻¹, U = 5.263 eV
V (atom 45 and its equivalents): n₀ = 2.8391, χ₀ = -0.3090 eV⁻¹, χ = -0.1178 eV⁻¹, U = 5.252 eV
Ce (atom 48 and its equivalents): n₀ = 1.1321, χ₀ = -0.0280 eV⁻¹, χ = -0.0251 eV⁻¹, U = 4.009 eV
Ce (atom 49 and its equivalents): n₀ = 1.1265, χ₀ = -0.0272 eV⁻¹, χ = -0.0245 eV⁻¹, U = 4.043 eV

Our DFT code, linear response in r²SCAN+U, polymorph S8, in the lowest state of the search below, with U in = Ce 4.03 eV, V 5.23 eV, cell repeated 1×1×1
Crystal: 50 atoms, lattice volume = 718.406 Å³
V (atom 40 and its equivalents): n₀ = 2.7482, χ₀ = -0.3014 eV⁻¹, χ = -0.1174 eV⁻¹, U = 5.202 eV
V (atom 41 and its equivalents): n₀ = 2.7885, χ₀ = -0.2969 eV⁻¹, χ = -0.1162 eV⁻¹, U = 5.239 eV
V (atom 42 and its equivalents): n₀ = 2.7970, χ₀ = -0.2966 eV⁻¹, χ = -0.1161 eV⁻¹, U = 5.240 eV
V (atom 43 and its equivalents): n₀ = 2.7565, χ₀ = -0.2980 eV⁻¹, χ = -0.1173 eV⁻¹, U = 5.167 eV
V (atom 44 and its equivalents): n₀ = 2.7946, χ₀ = -0.2987 eV⁻¹, χ = -0.1161 eV⁻¹, U = 5.264 eV
V (atom 45 and its equivalents): n₀ = 2.7963, χ₀ = -0.2993 eV⁻¹, χ = -0.1164 eV⁻¹, U = 5.253 eV
Ce (atom 48 and its equivalents): n₀ = 1.1319, χ₀ = -0.0274 eV⁻¹, χ = -0.0247 eV⁻¹, U = 3.935 eV
Ce (atom 49 and its equivalents): n₀ = 1.1263, χ₀ = -0.0266 eV⁻¹, χ = -0.0241 eV⁻¹, U = 3.954 eV

U by element, polymorph S8. The U used comes from the state before the last search, as the mean over that element's sites, and the last column is how far it moves when recalculated in that search's lowest state
element  U used (eV)  from             change (eV)
Ce       4.03         linear response  -0.09
V        5.23         linear response  0.0

Occupation-matrix control in r²SCAN+U, polymorph S8, V with 1 electrons: 5 of 5 starts converged (the shell has 5 high-spin fillings), and the lowest 5 are listed. Heights are counted from the state that the search began with, which lies below them all
start            above lowest (eV an ion)  gap (eV)  moments (μB)
↑ yz, ↓ none     0.0005                    1.35      V |m| 0.77 to 0.79 Ce +0.93,+0.94
↑ xz, ↓ none     0.0005                    1.35      V |m| 0.77 to 0.79 Ce +0.93,+0.94
↑ x2-y2, ↓ none  0.0005                    1.35      V |m| 0.77 to 0.79 Ce +0.93,+0.94
↑ z2, ↓ none     0.0005                    1.35      V |m| 0.77 to 0.79 Ce +0.93,+0.94
↑ xy, ↓ none     0.2179                    1.39      V |m| 0.75 to 0.79 Ce +0.93,+0.94

Occupation-matrix control in r²SCAN+U, polymorph S8, Ce with 1 electrons: 11 of 11 starts converged (its two orbital bases give 11 distinct high-spin fillings), and the lowest 10 are listed. Heights are counted from the state that the search began with, which lies below them all.
  
start                above lowest (eV an ion)  gap (eV)  moments (μB)
↑ xz2, ↓ none        0.0014                    1.35      V |m| 0.77 to 0.79 Ce +0.93,+0.94
↑ z(x2-y2), ↓ none   0.0014                    1.35      V |m| 0.77 to 0.79 Ce +0.93,+0.94
↑ x3, ↓ none         0.0015                    1.35      V |m| 0.77 to 0.79 Ce +0.93,+0.94
↑ y(3x2-y2), ↓ none  0.0015                    1.35      V |m| 0.77 to 0.79 Ce +0.93,+0.94
↑ xyz, ↓ none        0.0015                    1.35      V |m| 0.77 to 0.79 Ce +0.93,+0.94
↑ x(y2-z2), ↓ none   0.0197                    1.32      V |m| 0.77 to 0.79 Ce +0.93,+0.94
↑ y(z2-x2), ↓ none   0.0417                    1.27      V |m| 0.77 to 0.79 Ce +0.93,+0.94
↑ z3, ↓ none         0.1802                    0.98      V |m| 0.77 to 0.79 Ce +0.93,+0.94
↑ y3, ↓ none         0.1837                    0.97      V |m| 0.77 to 0.79 Ce +0.93,+0.94
↑ yz2, ↓ none        0.1922                    0.97      V |m| 0.77 to 0.79 Ce +0.93,+0.94

U-ramping in r²SCAN+U, polymorph S8
share of U  E (eV)        gap (eV)
0           -76111.76427  0.112
0.1         -76109.21881  0.118
0.2         -76106.70996  0.123
0.4         -76101.79814  0.143
0.6         -76097.02725  0.339
0.8         -76092.36572  0.818
1           -76087.79657  1.34

The routes to the ground state at that U, polymorph S8. Each is named for its start, which the run is free to leave. The fillings tried have the nominal charge's count of electrons, or one within an electron of it. Where none of them beat the state that the search began with, an element's lowest filling is that state's
route                          E (eV)        gap (eV)  moments (μB)
lowest of all                  -76087.8026   1.352     V +0.77,-0.78,+0.77,+0.77,+0.79,+0.77 Ce +0.93,+0.94
each element's lowest filling  -76087.79965  1.345     V +0.77,+0.79,+0.77,+0.77,+0.79,+0.77 Ce +0.93,+0.94
Our code's search              -76087.7997   1.347     V +0.77,+0.79,+0.77,+0.77,+0.79,+0.77 Ce +0.93,+0.94
U-ramping                      -76087.79657  1.34      V +0.77,+0.79,+0.77,+0.77,+0.79,+0.77 Ce +0.93,+0.94

Unlike fillings after relaxation of the cell and atoms in r²SCAN+U+D4, polymorph S8. The spin orders are calculated on filling 3
state      atoms  volume (Å³ an atom)  space group  E (eV)        gap (eV)  moments (μB)
filling 1  50     14.754               P1           -76090.15203  2.041     V +0.77,+0.79,+0.78,+0.77,+0.79,+0.78 Ce +0.94,+0.95
filling 2  50     14.754               P1           -76090.15213  2.039     V +0.77,+0.79,+0.78,+0.77,+0.79,+0.78 Ce +0.94,+0.95
filling 3  50     14.754               P1           -76090.15215  2.039     V +0.77,+0.79,+0.78,+0.77,+0.79,+0.78 Ce +0.94,+0.95

The primitive cell to which the supercells and wavevectors below refer, and its spins, polymorph S8
a =   5.4268   0.0231   0.0156  (Å; length 5.427)
b =   1.5779  10.3891   0.0189  (Å; length 10.508)
c =   1.6544   2.2928  13.1014  (Å; length 13.403)
element  fractional position   moment (μB)
V        0.3800 0.0847 0.1938  +0.77
V        0.8951 0.8878 0.3335  +0.79
V        0.0319 0.2891 0.5171  +0.78
V        0.9197 0.5690 0.6590  +0.77
V        0.4126 0.4086 0.8291  +0.79
V        0.5253 0.8232 0.0280  +0.78
Ce       0.4762 0.5838 0.4233  +0.94
Ce       0.9511 0.1236 0.9550  +0.95

Collinear spin orders in r²SCAN+U, polymorph S8, with the occupation matrices held (which in tests changed such energies by up to about a third): the lowest 14 of 38, each against parallel spins in its own supercell (rows of the matrix on the primitive cell)
supercell    spins             above parallel (meV a primitive cell)  gap (eV)
100/010/001  uddduudu          -5.189                                 2.04
100/010/001  uduududd          -4.681                                 2.04
100/010/001  uddduddu          -4.303                                 2.04
101/011/002  duuuduuddududdud  -4.210                                 2.04
100/010/001  uduuduuu          -4.040                                 2.04
101/010/002  udududduududuudu  -3.735                                 2.04
100/011/002  uuuduuuudddudddd  -3.445                                 2.04
100/010/001  uddudddd          -3.423                                 2.04
100/020/001  dddudddduuuduuuu  -3.393                                 2.04
110/020/001  uududdudduuduudu  -3.337                                 2.04
100/010/001  uddduuud          -3.334                                 2.04
100/010/001  udududdu          -3.311                                 2.04
100/010/001  uduuuudu          -3.172                                 2.04
110/020/001  dududuududududdu  -3.076                                 2.04

The order that is called the lowest from here on, polymorph S8
uddduudu in 100/010/001


Our DFT code, HSE06, polymorph S8, the lowest order, run in supercell 100/010/001
Crystal: 50 atoms, lattice volume = 737.720 Å³
Magnetization: 0.0000 μB (206.0000 up, 206.0000 down)
Absolute magnetization: 8.9325 μB (∫|ρ↑−ρ↓|, with the PAW one-centre terms)
E sigma→0 (E₀):  -75965.798480 eV

Our DFT code, HSE06, polymorph S8, a rival (uduududd in 100/010/001), run in supercell 100/010/001
Crystal: 50 atoms, lattice volume = 737.720 Å³
Magnetization: 0.0000 μB (206.0000 up, 206.0000 down)
Absolute magnetization: 8.9239 μB (∫|ρ↑−ρ↓|, with the PAW one-centre terms)
E sigma→0 (E₀):  -75965.798428 eV

That rival above the lowest order, polymorph S8. It is the closest among the orders that fit one supercell with the lowest, kept their moments before the hybrid and differ from it in the fitted pairs' alignments. The hybrid's difference is rounded to a hundredth of a meV
functional  meV a primitive cell
r²SCAN+U    0.508
HSE06       0.050

No Monte Carlo for polymorph S8, as the fit doesn't determine the couplings: it misses an order that is left out by over two fifths of the rms energy
range of the orders' energies, a spin, over k_B (K): 12

The lowest order after its own relaxation in r²SCAN+U+D4, polymorph S8
state         atoms  volume (Å³ an atom)  space group  E (eV)        gap (eV)  moments (μB)
lowest order  50     14.745               P1           -76090.15786  2.043     V +0.77,-0.79,-0.78,-0.77,+0.79,+0.78 Ce -0.94,+0.95



Our DFT code, the run with spin–orbit coupling, polymorph S8. Fully relativistic potentials give this energy a zero of its own.
  R²SCAN+U gives a shell that isn't half full too little orbital moment, in an f shell by several times, so its orbital and total
  moments here are unreliable
Magnetization: |M| = 1.9807 μB,  M = (+1.9807, -0.0002, -0.0001) μB
E sigma→0 (E₀):  -76030.092414 eV
--- Hubbard shell moments (per corrected site; Tr N in electrons; μ in μ_B) ---
  shell 0 (V): Tr N=2.7499  μ_S=(+1.0327, -0.0001, +0.0002)  μ_L=(-0.0220, -0.0007, -0.0004)  μ=(+1.0106, -0.0007, -0.0002)
  shell 1 (V): Tr N=2.7780  μ_S=(-1.0571, -0.0001, +0.0001)  μ_L=(+0.0174, -0.0002, -0.0004)  μ=(-1.0398, -0.0004, -0.0003)
  shell 2 (V): Tr N=2.7872  μ_S=(-1.0328, -0.0001, -0.0000)  μ_L=(+0.0223, +0.0089, +0.0077)  μ=(-1.0105, +0.0088, +0.0076)
  shell 3 (V): Tr N=2.7561  μ_S=(-1.0274, -0.0001, +0.0001)  μ_L=(+0.0226, +0.0016, +0.0005)  μ=(-1.0048, +0.0015, +0.0006)
  shell 4 (V): Tr N=2.7853  μ_S=(+1.0634, -0.0001, +0.0002)  μ_L=(-0.0163, -0.0003, +0.0002)  μ=(+1.0471, -0.0003, +0.0003)
  (the other shells' lines are left out)

Our DFT code, high-frequency dielectric response in HSE06, polymorph S8
The run left the spins that it started with, so it sets no share of exact exchange, and the final method is HSE06+D4.

On the structure relaxed in HSE06+D4, polymorph S8 (50 atoms, P1, 15.091 Å³ an atom). The gaps are between the points of a coarse k-mesh, and so are upper limits
method and order          E (eV)        gap (eV)  net moment (μB)  moments (μB)
HSE06+D4, lowest order    -75970.33416  2.12      0.0              V +0.72,-0.74,-0.73,-0.72,+0.74,+0.73 Ce -0.94,+0.94
HSE06+D4, parallel spins  -75970.31196  2.114     8.0              V +0.73,+0.75,+0.73,+0.73,+0.75,+0.73 Ce +0.94,+0.94

The lowest order's own cell after that relaxation, and its moments over 0.3 μB, polymorph S8
a =   5.4028   0.3359   0.1940  (Å; length 5.417)
b =   2.1686  10.7537   0.0531  (Å; length 10.970)
c =   2.2089   2.4261  13.2256  (Å; length 13.627)
element  fractional position   moment (μB)
V        0.3468 0.0702 0.1783  +0.72
V        0.8593 0.8898 0.3352  -0.74
V        0.0666 0.3140 0.5203  -0.73
V        0.8598 0.5719 0.6804  -0.72
V        0.3739 0.3893 0.8353  +0.74
V        0.5761 0.8121 0.0189  +0.72
Ce       0.4586 0.6023 0.4442  -0.94
Ce       0.9622 0.1004 0.9423  +0.94

Starting structure, polymorph S9, from a relaxation in r²SCAN+rVV10 that didn't meet its tolerances
atoms  volume (Å³ an atom)
50     14.150

Our DFT code, linear response in r²SCAN+U, polymorph S9, in a first state, with U in = Ce 4.0 eV, V 4.0 eV, cell repeated 1×1×1
Crystal: 50 atoms, lattice volume = 707.490 Å³
V (atom 40 and its equivalents): n₀ = 2.8000, χ₀ = -0.3089 eV⁻¹, χ = -0.1188 eV⁻¹, U = 5.177 eV
V (atom 41 and its equivalents): n₀ = 2.8329, χ₀ = -0.3084 eV⁻¹, χ = -0.1178 eV⁻¹, U = 5.245 eV
V (atom 42 and its equivalents): n₀ = 2.8362, χ₀ = -0.3088 eV⁻¹, χ = -0.1177 eV⁻¹, U = 5.259 eV
V (atom 43 and its equivalents): n₀ = 2.7965, χ₀ = -0.3111 eV⁻¹, χ = -0.1188 eV⁻¹, U = 5.203 eV
V (atom 44 and its equivalents): n₀ = 2.8334, χ₀ = -0.3071 eV⁻¹, χ = -0.1177 eV⁻¹, U = 5.243 eV
V (atom 45 and its equivalents): n₀ = 2.8219, χ₀ = -0.3106 eV⁻¹, χ = -0.1185 eV⁻¹, U = 5.223 eV
Ce (atom 48 and its equivalents): n₀ = 1.1321, χ₀ = -0.0268 eV⁻¹, χ = -0.0243 eV⁻¹, U = 3.849 eV
Ce (atom 49 and its equivalents): n₀ = 1.1245, χ₀ = -0.0267 eV⁻¹, χ = -0.0241 eV⁻¹, U = 4.009 eV

Our DFT code, linear response in r²SCAN+U, polymorph S9, in the lowest state of the search below, with U in = Ce 3.93 eV, V 5.23 eV, cell repeated 1×1×1
Crystal: 50 atoms, lattice volume = 707.490 Å³
V (atom 40 and its equivalents): n₀ = 2.7557, χ₀ = -0.2983 eV⁻¹, χ = -0.1172 eV⁻¹, U = 5.179 eV
V (atom 41 and its equivalents): n₀ = 2.7900, χ₀ = -0.2990 eV⁻¹, χ = -0.1164 eV⁻¹, U = 5.244 eV
V (atom 42 and its equivalents): n₀ = 2.7935, χ₀ = -0.2991 eV⁻¹, χ = -0.1162 eV⁻¹, U = 5.261 eV
V (atom 43 and its equivalents): n₀ = 2.7522, χ₀ = -0.3005 eV⁻¹, χ = -0.1172 eV⁻¹, U = 5.205 eV
V (atom 44 and its equivalents): n₀ = 2.7907, χ₀ = -0.2979 eV⁻¹, χ = -0.1163 eV⁻¹, U = 5.243 eV
V (atom 45 and its equivalents): n₀ = 2.7787, χ₀ = -0.3009 eV⁻¹, χ = -0.1170 eV⁻¹, U = 5.225 eV
Ce (atom 48 and its equivalents): n₀ = 1.1329, χ₀ = -0.0268 eV⁻¹, χ = -0.0243 eV⁻¹, U = 3.822 eV
Ce (atom 49 and its equivalents): n₀ = 1.1254, χ₀ = -0.0266 eV⁻¹, χ = -0.0241 eV⁻¹, U = 3.966 eV

U by element, polymorph S9. The U used comes from the state before the last search, as the mean over that element's sites, and the last column is how far it moves when recalculated in that search's lowest state
element  U used (eV)  from             change (eV)
Ce       3.93         linear response  -0.04
V        5.23         linear response  0.0

Occupation-matrix control in r²SCAN+U, polymorph S9, V with 1 electrons: 5 of 5 starts converged (the shell has 5 high-spin fillings), and the lowest 5 are listed
start            above lowest (eV an ion)  gap (eV)  moments (μB)
↑ xz, ↓ none     0.0000                    1.28      V |m| 0.77 to 0.78 Ce +0.94,+0.94
↑ yz, ↓ none     0.0000                    1.28      V |m| 0.77 to 0.78 Ce +0.94,+0.94
↑ x2-y2, ↓ none  0.0000                    1.28      V |m| 0.77 to 0.78 Ce +0.94,+0.94
↑ xy, ↓ none     0.1107                    1.28      V |m| 0.75 to 0.79 Ce +0.94,+0.94
↑ z2, ↓ none     0.1107                    1.28      V |m| 0.75 to 0.79 Ce +0.94,+0.94

Occupation-matrix control in r²SCAN+U, polymorph S9, Ce with 1 electrons: 11 of 11 starts converged (its two orbital bases give 11 distinct high-spin fillings), and the lowest 10 are listed.
  
start                above lowest (eV an ion)  gap (eV)  moments (μB)
↑ xz2, ↓ none        0.0000                    1.28      V |m| 0.77 to 0.78 Ce +0.94,+0.94
↑ y(3x2-y2), ↓ none  0.0000                    1.28      V |m| 0.77 to 0.78 Ce +0.94,+0.94
↑ z(x2-y2), ↓ none   0.0000                    1.28      V |m| 0.77 to 0.78 Ce +0.94,+0.94
↑ x(y2-z2), ↓ none   0.0000                    1.28      V |m| 0.77 to 0.78 Ce +0.94,+0.94
↑ yz2, ↓ none        0.0049                    1.29      V |m| 0.77 to 0.78 Ce +0.94,+0.94
↑ y(z2-x2), ↓ none   0.0049                    1.29      V |m| 0.77 to 0.78 Ce +0.94,+0.94
↑ xyz, ↓ none        0.1420                    1.07      V |m| 0.77 to 0.79 Ce +0.93,+0.94
↑ z3, ↓ none         0.1712                    0.95      V |m| 0.77 to 0.79 Ce +0.93,+0.93
↑ x3, ↓ none         0.1727                    0.94      V |m| 0.77 to 0.79 Ce +0.93,+0.93
↑ y3, ↓ none         0.1783                    0.95      V |m| 0.77 to 0.78 Ce +0.93,+0.93

U-ramping in r²SCAN+U, polymorph S9
share of U  E (eV)        gap (eV)
0           -76111.64735  0.069
0.1         -76109.10609  0.075
0.2         -76106.60056  0.082
0.4         -76101.6908   0.11
0.6         -76096.91821  0.274
0.8         -76092.25867  0.761
1           -76087.69301  1.275

The routes to the ground state at that U, polymorph S9. Each is named for its start, which the run is free to leave. The fillings tried have the nominal charge's count of electrons, or one within an electron of it. Where none of them beat the state that the search began with, an element's lowest filling is that state's
route                          E (eV)        gap (eV)  moments (μB)
lowest of all                  -76087.71263  1.329     V +0.77,+0.78,+0.77,-0.77,+0.78,+0.77 Ce +0.94,+0.94
each element's lowest filling  -76087.70571  1.28      V +0.77,+0.78,+0.77,+0.77,+0.78,+0.77 Ce +0.94,+0.94
Our code's search              -76087.71263  1.329     V +0.77,+0.78,+0.77,-0.77,+0.78,+0.77 Ce +0.94,+0.94
U-ramping                      -76087.69301  1.275     V +0.77,+0.78,+0.77,+0.77,+0.78,+0.77 Ce +0.94,+0.94

Unlike fillings after relaxation of the cell and atoms in r²SCAN+U+D4, polymorph S9. The spin orders are calculated on filling 3
state      atoms  volume (Å³ an atom)  space group  E (eV)        gap (eV)  moments (μB)
filling 1  50     14.549               P1           -76090.07799  1.92      V +0.77,+0.79,+0.78,+0.77,+0.79,+0.77 Ce +0.94,+0.94
filling 2  50     14.541               P1           -76090.0733   1.932     V +0.77,+0.79,+0.78,+0.77,+0.79,+0.77 Ce +0.94,+0.94
filling 3  50     14.548               P1           -76090.07803  1.92      V +0.77,+0.79,+0.78,+0.77,+0.79,+0.77 Ce +0.94,+0.94

The primitive cell to which the supercells and wavevectors below refer, and its spins, polymorph S9
a =   8.2483  -0.0130   0.0072  (Å; length 8.248)
b =  -2.2468   8.4460   0.0014  (Å; length 8.740)
c =  -3.8420  -2.3528  10.4417  (Å; length 11.372)
element  fractional position   moment (μB)
V        0.8828 0.2790 0.7256  +0.77
V        0.5556 0.2313 0.3834  +0.79
V        0.7624 0.8231 0.6439  +0.78
V        0.9016 0.3001 0.2301  +0.77
V        0.5470 0.2294 0.8904  +0.79
V        0.8244 0.8563 0.1723  +0.77
Ce       0.1395 0.0778 0.5189  +0.94
Ce       0.1204 0.0628 0.0209  +0.94

Collinear spin orders in r²SCAN+U, polymorph S9, with the occupation matrices held (which in tests changed such energies by up to about a third): the lowest 14 of 38, each against parallel spins in its own supercell (rows of the matrix on the primitive cell)
supercell    spins             above parallel (meV a primitive cell)  gap (eV)
100/010/001  uduudddd          -11.022                                1.97
100/010/001  uduuduud          -10.412                                1.93
100/010/001  uduududd          -10.078                                1.93
100/010/001  uddududu          -10.020                                1.92
100/020/001  uduududddudduduu  -10.008                                1.96
110/020/001  uduuduuududduddd  -10.003                                1.96
200/010/001  duuduudduddudduu  -9.997                                 1.97
100/010/001  uddudddd          -9.995                                 1.97
100/010/001  uddudddu          -9.589                                 1.97
110/020/001  uduududududdudud  -9.507                                 1.96
101/010/002  ddduuuuduuuddddu  -9.412                                 1.93
100/010/001  uddudduu          -9.332                                 1.97
110/020/001  uduududddudduduu  -9.035                                 1.96
200/010/001  udduddddduuduuuu  -9.031                                 1.97

The order that is called the lowest from here on, polymorph S9
uduudddd in 100/010/001


Our DFT code, HSE06, polymorph S9, the lowest order, run in supercell 100/010/001
Crystal: 50 atoms, lattice volume = 727.410 Å³
Magnetization: -2.0000 μB (205.0000 up, 207.0000 down)
Absolute magnetization: 8.9494 μB (∫|ρ↑−ρ↓|, with the PAW one-centre terms)
E sigma→0 (E₀):  -75965.762834 eV

Our DFT code, HSE06, polymorph S9, a rival (uduuduud in 100/010/001), run in supercell 100/010/001
Crystal: 50 atoms, lattice volume = 727.410 Å³
Magnetization: 2.0000 μB (207.0000 up, 205.0000 down)
Absolute magnetization: 8.9588 μB (∫|ρ↑−ρ↓|, with the PAW one-centre terms)
E sigma→0 (E₀):  -75965.762149 eV

That rival above the lowest order, polymorph S9. It is the closest among the orders that fit one supercell with the lowest, kept their moments before the hybrid and differ from it in the fitted pairs' alignments. The hybrid's difference is rounded to a hundredth of a meV
functional  meV a primitive cell
r²SCAN+U    0.610
HSE06       0.680

The lowest order after its own relaxation in r²SCAN+U+D4, polymorph S9
state         atoms  volume (Å³ an atom)  space group  E (eV)        gap (eV)  moments (μB)
lowest order  50     14.537               P1           -76090.08942  1.972     V +0.77,-0.79,+0.78,+0.76,-0.79,-0.77 Ce -0.94,-0.94



Our DFT code, the run with spin–orbit coupling, polymorph S9. Fully relativistic potentials give this energy a zero of its own.
  R²SCAN+U gives a shell that isn't half full too little orbital moment, in an f shell by several times, so its orbital and total
  moments here are unreliable
Magnetization: |M| = 1.9807 μB,  M = (-1.9807, -0.0002, -0.0002) μB
E sigma→0 (E₀):  -76029.988502 eV
--- Hubbard shell moments (per corrected site; Tr N in electrons; μ in μ_B) ---
  shell 0 (V): Tr N=2.7526  μ_S=(+1.0308, -0.0001, -0.0000)  μ_L=(-0.0206, +0.0002, +0.0012)  μ=(+1.0103, +0.0001, +0.0012)
  shell 1 (V): Tr N=2.7820  μ_S=(-1.0590, -0.0000, +0.0000)  μ_L=(+0.0183, -0.0034, -0.0002)  μ=(-1.0407, -0.0034, -0.0001)
  shell 2 (V): Tr N=2.7875  μ_S=(+1.0360, +0.0001, +0.0001)  μ_L=(-0.0230, +0.0006, -0.0040)  μ=(+1.0130, +0.0007, -0.0039)
  shell 3 (V): Tr N=2.7532  μ_S=(+1.0246, -0.0000, -0.0000)  μ_L=(-0.0223, -0.0008, +0.0007)  μ=(+1.0023, -0.0008, +0.0006)
  shell 4 (V): Tr N=2.7809  μ_S=(-1.0609, -0.0000, +0.0000)  μ_L=(+0.0180, -0.0029, -0.0002)  μ=(-1.0429, -0.0030, -0.0002)
  (the other shells' lines are left out)

Our DFT code, high-frequency dielectric tensor by linear response in HSE06, polymorph S9, and the hybrid's share of exact exchange
  2.274   -0.006   -0.009
 -0.006    2.283   -0.013
 -0.010   -0.013    2.284
3 / trace = 3 / 6.841 = 0.439

On the structure relaxed in r2SCAN+EpsX+D4, polymorph S9 (50 atoms, P1, 13.974 Å³ an atom). The gaps are between the points of a coarse k-mesh, and so are upper limits
method and order                E (eV)        gap (eV)  net moment (μB)  moments (μB)
r2SCAN+EpsX+D4, lowest order    -76067.19401  6.077     -2.0             V +0.74,-0.76,+0.74,+0.73,-0.76,-0.74 Ce -0.95,-0.95
r2SCAN+EpsX+D4, parallel spins  -76067.17585  6.019     8.0              V +0.74,+0.76,+0.74,+0.73,+0.76,+0.74 Ce +0.95,+0.95
HSE06+D4, lowest order          -75969.9744   2.209     -2.0             V +0.71,-0.73,+0.71,+0.71,-0.73,-0.71 Ce -0.94,-0.94

The lowest order's own cell after that relaxation, and its moments over 0.3 μB, polymorph S9
a =   8.2697  -0.0329   0.0379  (Å; length 8.270)
b =  -2.2733   8.1942  -0.0736  (Å; length 8.504)
c =  -3.8073  -2.3539  10.3232  (Å; length 11.252)
element  fractional position   moment (μB)
V        0.8787 0.2792 0.7288  +0.74
V        0.5552 0.2333 0.3856  -0.76
V        0.7723 0.8198 0.6436  +0.74
V        0.8969 0.3034 0.2304  +0.73
V        0.5447 0.2324 0.8943  -0.76
V        0.8233 0.8567 0.1733  -0.74
Ce       0.1451 0.0938 0.5247  -0.95
Ce       0.1206 0.0663 0.0238  -0.95
